# A search for the whole electrode reaction for F1-2: La2GaCu10Si5Sb6

Its self-consistent runs, the preliminary ones and those for corrections included. Energies and band edges depend on the cutoff and k-points, and different programs and functionals share no zero
| Program | Functional | Cutoff (eV) | Cell | Å³/atom | k-points | Energy (eV) | Pressure (GPa) | Largest force (eV/Å) |
| --- | --- | --- | --- | --- | --- | --- | --- | --- |
| VASP | r2scan+rvv10 (spin) | 500 | Ga1Sb1 | 28.853 | 10 | −36.64452 |  | 0.0000 |
| VASP | r2scan+rvv10 | 600 | Ga1Sb1 | 28.502 | 10 | −36.65003 | −0.022 | 0.0000 |
| VASP | r2scan+rvv10 | 600 | Ga1Sb1 | 28.502 | 20 | −36.70578 | −0.043 | 0.0000 |
| VASP | r2scan+rvv10 (spin) | 500 | La2Cu2Sb4 | 25.006 | 9 | −187.70236 |  | 0.2887 |
| VASP | r2scan+rvv10 | 600 | La2Cu2Sb4 | 24.812 | 12 | −187.57081 | −0.118 | 0.0064 |
| VASP | r2scan+rvv10 (spin) | 500 | La2Cu2Sb4 | 24.812 | 24 | −187.56647 |  | 0.0960 |
| VASP | r2scan+rvv10 | 500 | La2Cu2Sb4 | 24.812 | 24 | −187.56648 |  | 0.0835 |
| VASP | r2scan+rvv10 | 600 | La2Cu2Sb4 | 24.812 | 40 | −187.56931 | −0.197 | 0.0630 |
| VASP | r2scan+rvv10 | 600 | La2Cu2Sb4 | 24.765 | 40 | −187.60349 | 0.086 | 0.0218 |
| VASP | r2scan+rvv10 (spin) | 500 | La2Cu18Si8 | 13.396 | 5 | −327.00302 |  | 0.0903 |
| VASP | r2scan+rvv10 | 600 | La2Cu18Si8 | 13.267 | 6 | −326.72423 | 0.148 | 0.0110 |
| VASP | r2scan+rvv10 (spin) | 500 | La2Cu18Si8 | 13.267 | 12 | −326.97646 |  | 0.0751 |
| VASP | r2scan+rvv10 | 500 | La2Cu18Si8 | 13.267 | 12 | −326.97647 |  | 0.0750 |
| VASP | r2scan+rvv10 | 600 | La2Cu18Si8 | 13.267 | 18 | −326.84284 | −0.480 | 0.0817 |
| VASP | r2scan+rvv10 (spin) | 500 | Li6Sb2 | 19.622 | 8 | −80.78822 |  | 0.0083 |
| VASP | r2scan+rvv10 | 600 | Li6Sb2 | 19.626 | 8 | −80.82006 | −0.002 | 0.0026 |
| VASP | r2scan+rvv10 | 600 | Li6Sb2 | 19.626 | 24 | −80.86801 | −0.195 | 0.0036 |
| VASP | r2scan+rvv10 (spin) | 500 | Li2Ga1Cu1 | 13.204 | 10 | −30.56224 |  | 0.0000 |
| VASP | r2scan+rvv10 | 600 | Li2Ga1Cu1 | 13.137 | 10 | −30.56453 | −0.006 | 0.0000 |
| VASP | r2scan+rvv10 | 600 | Li2Ga1Cu1 | 13.137 | 84 | −30.62084 | −0.260 | 0.0000 |
| VASP | r2scan+rvv10 (spin) | 500 | Li4La2Cu18 | 13.972 | 7 | −266.78827 |  | 0.1297 |
| VASP | r2scan+rvv10 | 600 | Li4La2Cu18 | 13.944 | 8 | −266.69003 | 0.007 | 0.0110 |
| VASP | r2scan+rvv10 (spin) | 500 | Li4La2Cu18 | 13.944 | 15 | −266.79541 |  | 0.0345 |
| VASP | r2scan+rvv10 | 500 | Li4La2Cu18 | 13.944 | 15 | −266.79550 |  | 0.0328 |
| VASP | r2scan+rvv10 | 600 | Li4La2Cu18 | 13.944 | 26 | −266.70653 | −0.035 | 0.0369 |
| VASP | r2scan+rvv10 (spin) | 500 | Si4Cu4La3 | 19.379 | 9 | −171.86910 |  | 0.3255 |
| VASP | r2scan+rvv10 | 600 | Si4Cu4La3 | 19.222 | 12 | −171.91923 | 0.067 | 0.0020 |
| VASP | r2scan+rvv10 (spin) | 500 | Si4Cu4La3 | 19.222 | 30 | −171.94396 |  | 0.0876 |
| VASP | r2scan+rvv10 | 500 | Si4Cu4La3 | 19.222 | 30 | −171.94396 |  | 0.0863 |
| VASP | r2scan+rvv10 | 600 | Si4Cu4La3 | 19.222 | 57 | −171.92238 | −0.040 | 0.0567 |
| VASP | r2scan+rvv10 (spin) | 500 | Li5Cu2Si2 | 12.982 | 12 | −61.22339 |  | 0.1770 |
| VASP | r2scan+rvv10 | 600 | Li5Cu2Si2 | 13.144 | 13 | −61.16020 | 0.065 | 0.0255 |
| VASP | r2scan+rvv10 | 600 | Li5Cu2Si2 | 13.144 | 54 | −61.21219 | −0.022 | 0.0435 |
| VASP | r2scan+rvv10 (spin) | 500 | Li3Cu13 | 11.547 | 12 | −148.78342 |  | 0.0951 |
| VASP | r2scan+rvv10 | 600 | Li3Cu13 | 11.429 | 12 | −149.18695 | 0.005 | 0.0124 |
| VASP | r2scan+rvv10 (spin) | 500 | Li3Cu13 | 11.429 | 36 | −149.23743 |  | 0.1001 |
| VASP | r2scan+rvv10 | 500 | Li3Cu13 | 11.429 | 36 | −149.23744 |  | 0.1010 |
| VASP | r2scan+rvv10 | 600 | Li3Cu13 | 11.429 | 55 | −149.15900 | −0.173 | 0.0658 |
| VASP | r2scan+rvv10 (spin) | 500 | Cu2Ga1Li4Si1 | 12.600 | 12 | −59.03665 |  | 0.0454 |
| VASP | r2scan+rvv10 | 600 | Cu2Ga1Li4Si1 | 12.612 | 16 | −59.07597 | −0.048 | 0.0024 |
| VASP | r2scan+rvv10 | 600 | Cu2Ga1Li4Si1 | 12.612 | 60 | −59.09445 | −0.102 | 0.0107 |
| VASP | r2scan+rvv10 (spin) | 500 | Li1La2Si3Cu4 | 17.120 | 9 | −135.95292 |  | 0.1094 |
| VASP | r2scan+rvv10 | 600 | Li1La2Si3Cu4 | 17.058 | 12 | −136.02783 | 0.175 | 0.0022 |
| VASP | r2scan+rvv10 (spin) | 500 | Li1La2Si3Cu4 | 17.058 | 24 | −135.97357 |  | 0.1171 |
| VASP | r2scan+rvv10 | 500 | Li1La2Si3Cu4 | 17.058 | 24 | −135.97357 |  | 0.1157 |
| VASP | r2scan+rvv10 | 600 | Li1La2Si3Cu4 | 17.058 | 40 | −135.96256 | −0.195 | 0.0958 |
| VASP | r2scan+rvv10 (spin) | 500 | Li6Ga4Cu2 | 13.591 | 9 | −92.96044 |  | 0.0271 |
| VASP | r2scan+rvv10 | 600 | Li6Ga4Cu2 | 13.577 | 12 | −92.99661 | −0.040 | 0.0231 |
| VASP | r2scan+rvv10 | 600 | Li6Ga4Cu2 | 13.577 | 48 | −93.07281 | −0.296 | 0.1263 |
| VASP | r2scan+rvv10 (spin) | 500 | La1Si2Cu2 | 16.895 | 12 | −70.88639 |  | 0.1881 |
| VASP | r2scan+rvv10 | 600 | La1Si2Cu2 | 16.854 | 21 | −70.85826 | 0.043 | 0.0028 |
| VASP | r2scan+rvv10 (spin) | 500 | La1Si2Cu2 | 16.854 | 34 | −70.86946 |  | 0.1440 |
| VASP | r2scan+rvv10 | 500 | La1Si2Cu2 | 16.854 | 34 | −70.86947 |  | 0.1454 |
| VASP | r2scan+rvv10 | 600 | La1Si2Cu2 | 16.854 | 60 | −70.86303 | 0.110 | 0.0999 |
